# A pull to the peak of the stress for F1-1: AlAg10B5Se6S8

Its self-consistent runs, the preliminary ones and those for corrections included. Energies and band edges depend on the cutoff and k-points, and different programs and functionals share no zero. A gap that is reported also takes in k-points off these meshes
| Program | Functional | Cutoff (eV) | Cell | Å³/atom | k-points | Energy (eV) | Band edges on its mesh (eV) | Pressure (GPa) | Largest force (eV/Å) |
| --- | --- | --- | --- | --- | --- | --- | --- | --- | --- |
| Our DFT code | r2scan+rvv10 | 500 | Ag10Al1B5Se6S8 | 19.694 | 10 | −117456.08385 | 8.6117 9.8159 | 0.002 | 0.0066 |
| Our DFT code | r2scan+rvv10 | 500 | Ag10Al1B5Se6S8 | 19.694 | 38 | −117456.08844 | 8.5743 9.8159 | 0.001 | 0.0070 |
| Our DFT code | r2scan+rvv10 | 500 | Ag10Al1B5Se6S8 | 19.779 | 18 | −117456.07993 | 8.5069 9.7511 | −0.182 | 0.0008 |
| Our DFT code | r2scan+rvv10 | 500 | Ag10Al1B5Se6S8 | 19.978 | 18 | −117456.06710 | 8.3528 9.6042 | −0.601 | 0.0020 |
| Our DFT code | r2scan+rvv10 | 500 | Ag10Al1B5Se6S8 | 19.978 | 18 | −117456.06403 | 8.3433 9.6079 | −0.655 | 0.0013 |
| Our DFT code | r2scan+rvv10 | 500 | Ag10Al1B5Se6S8 | 19.778 | 18 | −117456.06729 | 8.5014 9.7487 | −0.117 | 0.0008 |
| Our DFT code | r2scan+rvv10 | 500 | Ag10Al1B5Se6S8 | 19.778 | 18 | −117456.06996 | 8.4993 9.7391 | −0.213 | 0.0008 |
| Our DFT code | r2scan+rvv10 | 500 | Ag10Al1B5Se6S8 | 19.778 | 18 | −117456.07572 | 8.4993 9.7540 | −0.205 | 0.0020 |
| Our DFT code | r2scan+rvv10 | 500 | Ag10Al1B5Se6S8 | 19.750 | 18 | −117456.08062 | 8.5331 9.7735 | −0.124 | 0.0015 |
| Our DFT code | r2scan+rvv10 | 500 | Ag10Al1B5Se6S8 | 19.905 | 18 | −117455.97928 | 8.4201 9.6585 | −0.391 | 0.0016 |
| Our DFT code | r2scan+rvv10 | 500 | Ag10Al1B5Se6S8 | 19.946 | 18 | −117455.97990 | 8.3855 9.6277 | −0.485 | 0.0015 |
| Our DFT code | r2scan+rvv10 | 500 | Ag10Al1B5Se6S8 | 20.176 | 18 | −117455.68263 | 8.2404 9.4375 | −0.835 | 0.0014 |
| Our DFT code | r2scan+rvv10 | 500 | Ag10Al1B5Se6S8 | 20.215 | 18 | −117455.68330 | 8.2088 9.4099 | −0.892 | 0.0016 |
| Our DFT code | r2scan+rvv10 | 500 | Ag10Al1B5Se6S8 | 20.453 | 18 | −117455.24593 | 8.0680 9.1735 | −1.192 | 0.0007 |
| Our DFT code | r2scan+rvv10 | 500 | Ag10Al1B5Se6S8 | 20.470 | 18 | −117455.24713 | 8.0540 9.1616 | −1.184 | 0.0018 |
| Our DFT code | r2scan+rvv10 | 500 | Ag10Al1B5Se6S8 | 20.695 | 18 | −117455.06373 | 8.0734 8.9993 | −0.467 | 0.0112 |
| Our DFT code | r2scan+rvv10 | 500 | Ag10Al1B5Se6S8 | 20.695 | 31 | −117455.06444 | 8.0740 8.9993 | −0.467 | 0.0113 |
| Our DFT code | r2scan+rvv10 | 500 | Ag10Al1B5Se6S8 | 20.975 | 31 | −117455.11924 | 7.8195 8.7990 | −0.911 | 0.0086 |
| Our DFT code | r2scan+rvv10 | 500 | Ag10Al1B5Se6S8 | 20.999 | 31 | −117455.12414 | 7.7811 8.7807 | −0.969 | 0.0049 |
| Our DFT code | r2scan+rvv10 | 500 | Ag10Al1B5Se6S8 | 20.975 | 31 | −117455.12434 | 7.7998 8.7977 | −0.934 | 0.0040 |
| Our DFT code | r2scan+rvv10 | 500 | Ag10Al1B5Se6S8 | 20.346 | 18 | −117455.47825 | 8.1254 9.2845 | −1.066 | 0.0016 |
| Our DFT code | r2scan+rvv10 | 500 | Ag10Al1B5Se6S8 | 20.586 | 18 | −117454.99567 | 8.0049 9.0463 | −1.190 | 0.0084 |
| Our DFT code | r2scan+rvv10 | 500 | Ag10Al1B5Se6S8 | 20.642 | 18 | −117454.99722 | 7.9675 9.0134 | −1.214 | 0.0040 |
| Our DFT code | r2scan+rvv10 | 500 | Ag10Al1B5Se6S8 | 20.683 | 18 | −117454.99754 | 7.9385 8.9892 | −1.238 | 0.0061 |
| Our DFT code | r2scan+rvv10 | 500 | Ag10Al1B5Se6S8 | 20.577 | 18 | −117455.12357 | 7.9899 9.0725 | −1.243 | 0.0033 |
| Our DFT code | r2scan+rvv10 | 500 | Ag10Al1B5Se6S8 | 20.788 | 18 | −117455.27905 | 7.8641 8.9775 | −0.967 | 0.0053 |
| Our DFT code | r2scan+rvv10 | 500 | Ag10Al1B5Se6S8 | 20.312 | 18 | −117455.44830 | 8.1097 9.1473 | −1.671 | 0.0082 |
| Our DFT code | r2scan+rvv10 | 500 | Ag10Al1B5Se6S8 | 19.050 | 18 | −117455.17625 | 9.1339 10.1700 | 1.248 | 0.0016 |
| Our DFT code | r2scan+rvv10 | 500 | Ag10Al1B5Se6S8 | 20.060 | 18 | −117455.49670 | 8.3138 9.3419 | −1.094 | 0.0060 |
| Our DFT code | r2scan+rvv10 | 500 | Ag10Al1B5Se6S8 | 20.025 | 18 | −117455.50921 | 8.3432 9.3680 | −1.005 | 0.0045 |
| Our DFT code | r2scan+rvv10 | 500 | Ag10Al1B5Se6S8 | 19.932 | 18 | −117455.52029 | 8.4211 9.4409 | −0.769 | 0.0086 |
| Our DFT code | r2scan+rvv10 | 500 | Ag10Al1B5Se6S8 | 19.945 | 18 | −117455.52036 | 8.4110 9.4329 | −0.794 | 0.0088 |
